# A pull to the peak of the stress for S64: NaLi6Cr8CuO28

Its self-consistent runs, the preliminary ones and those for corrections included. Energies and band edges depend on the cutoff and k-points, and different programs and functionals share no zero. A gap that is reported also takes in k-points off these meshes
| Program | Functional | Cutoff (eV) | Cell | Å³/atom | k-points | Energy (eV) | Band edges on its mesh (eV) | Pressure (GPa) | Largest force (eV/Å) |
| --- | --- | --- | --- | --- | --- | --- | --- | --- | --- |
| Our DFT code | r2scan+rvv10 | 500 | Na1Li6Cu1Cr8O28 | 12.778 | 19 | −52326.89354 | 4.0496 4.9763 | 0.011 | 0.0092 |
| Our DFT code | r2scan+rvv10 | 500 | Na1Li6Cu1Cr8O28 | 12.778 | 52 | −52326.89353 | 4.0542 4.9703 | 0.011 | 0.0092 |
| Our DFT code | r2scan+rvv10 | 500 | Na1Li6Cu1Cr8O28 | 12.778 | 38 | −52326.89354 | 4.0542 4.9703 | 0.011 | 0.0092 |
| Our DFT code | r2scan+rvv10 | 500 | Na1Li6Cu1Cr8O28 | 12.834 | 37 | −52326.88348 | 4.0095 4.9360 | −0.203 | 0.0021 |
| Our DFT code | r2scan+rvv10 | 500 | Na1Li6Cu1Cr8O28 | 12.962 | 37 | −52326.87656 | 3.9125 4.8475 | −0.483 | 0.0013 |
| Our DFT code | r2scan+rvv10 | 500 | Na1Li6Cu1Cr8O28 | 12.962 | 37 | −52326.86862 | 3.9106 4.8445 | −0.601 | 0.0016 |
| Our DFT code | r2scan+rvv10 | 500 | Na1Li6Cu1Cr8O28 | 12.833 | 37 | −52326.87523 | 4.0070 4.9383 | −0.339 | 0.0005 |
| Our DFT code | r2scan+rvv10 | 500 | Na1Li6Cu1Cr8O28 | 12.833 | 37 | −52326.87289 | 4.0187 4.9295 | −0.195 | 0.0009 |
| Our DFT code | r2scan+rvv10 | 500 | Na1Li6Cu1Cr8O28 | 12.833 | 37 | −52326.87811 | 4.0202 4.9360 | −0.192 | 0.0008 |
| Our DFT code | r2scan+rvv10 | 500 | Na1Li6Cu1Cr8O28 | 12.831 | 37 | −52326.88390 | 4.0112 4.9390 | −0.182 | 0.0021 |
| Our DFT code | r2scan+rvv10 | 500 | Na1Li6Cu1Cr8O28 | 12.981 | 37 | −52326.74701 | 3.8914 4.8411 | −0.692 | 0.0008 |
| Our DFT code | r2scan+rvv10 | 500 | Na1Li6Cu1Cr8O28 | 12.970 | 37 | −52326.74724 | 3.8970 4.8487 | −0.681 | 0.0021 |
| Our DFT code | r2scan+rvv10 | 500 | Na1Li6Cu1Cr8O28 | 13.135 | 37 | −52326.35633 | 3.7449 4.7502 | −1.210 | 0.0015 |
| Our DFT code | r2scan+rvv10 | 500 | Na1Li6Cu1Cr8O28 | 13.125 | 19 | −52326.35793 | 3.7400 4.7521 | −1.210 | 0.0010 |
| Our DFT code | r2scan+rvv10 | 500 | Na1Li6Cu1Cr8O28 | 13.126 | 19 | −52326.35815 | 3.7348 4.7507 | −1.213 | 0.0014 |
| Our DFT code | r2scan+rvv10 | 500 | Na1Li6Cu1Cr8O28 | 13.259 | 19 | −52325.80216 | 3.5602 4.6610 | −1.508 | 0.0074 |
| Our DFT code | r2scan+rvv10 | 500 | Na1Li6Cu1Cr8O28 | 13.261 | 19 | −52325.80966 | 3.5350 4.6483 | −1.493 | 0.0077 |
| Our DFT code | r2scan+rvv10 | 500 | Na1Li6Cu1Cr8O28 | 13.257 | 19 | −52325.81250 | 3.5269 4.6417 | −1.451 | 0.0064 |
| Our DFT code | r2scan+rvv10 | 500 | Na1Li6Cu1Cr8O28 | 13.361 | 19 | −52325.28754 | 3.4943 4.5077 | −0.686 | 0.0074 |
| Our DFT code | r2scan+rvv10 | 500 | Na1Li6Cu1Cr8O28 | 13.554 | 19 | −52325.38446 | 3.3188 4.3543 | −0.994 | 0.0037 |
| Our DFT code | r2scan+rvv10 | 500 | Na1Li6Cu1Cr8O28 | 13.711 | 19 | −52325.42390 | 3.1955 4.2261 | −1.064 | 0.0072 |
| Our DFT code | r2scan+rvv10 | 500 | Na1Li6Cu1Cr8O28 | 13.770 | 19 | −52325.42825 | 3.1506 4.1827 | −1.116 | 0.0090 |
| Our DFT code | r2scan+rvv10 | 500 | Na1Li6Cu1Cr8O28 | 13.195 | 19 | −52326.09567 | 3.6250 4.7076 | −1.406 | 0.0051 |
| Our DFT code | r2scan+rvv10 | 500 | Na1Li6Cu1Cr8O28 | 13.207 | 19 | −52326.09617 | 3.6305 4.7018 | −1.432 | 0.0055 |
| Our DFT code | r2scan+rvv10 | 500 | Na1Li6Cu1Cr8O28 | 13.312 | 19 | −52325.53553 | 3.4913 4.5684 | −1.279 | 0.0084 |
| Our DFT code | r2scan+rvv10 | 500 | Na1Li6Cu1Cr8O28 | 13.393 | 19 | −52325.56152 | 3.4261 4.4920 | −1.276 | 0.0067 |
| Our DFT code | r2scan+rvv10 | 500 | Na1Li6Cu1Cr8O28 | 13.482 | 19 | −52325.62246 | 3.3618 4.4079 | −1.012 | 0.0056 |
| Our DFT code | r2scan+rvv10 | 500 | Na1Li6Cu1Cr8O28 | 13.661 | 19 | −52325.63476 | 3.2088 4.2571 | −1.010 | 0.0048 |
| Our DFT code | r2scan+rvv10 | 500 | Na1Li6Cu1Cr8O28 | 13.610 | 19 | −52325.63818 | 3.2607 4.3092 | −1.130 | 0.0047 |
| Our DFT code | r2scan+rvv10 | 500 | Na1Li6Cu1Cr8O28 | 13.592 | 19 | −52325.63778 | 3.2757 4.3230 | −1.108 | 0.0057 |
| Our DFT code | r2scan+rvv10 | 500 | Na1Li6Cu1Cr8O28 | 13.233 | 19 | −52325.95403 | 3.5705 4.6700 | −1.465 | 0.0039 |
| Our DFT code | r2scan+rvv10 | 500 | Na1Li6Cu1Cr8O28 | 13.279 | 19 | −52325.67578 | 3.5042 4.5972 | −1.337 | 0.0084 |
| Our DFT code | r2scan+rvv10 | 500 | Na1Li6Cu1Cr8O28 | 13.326 | 19 | −52325.68712 | 3.4680 4.5487 | −1.319 | 0.0045 |
| Our DFT code | r2scan+rvv10 | 500 | Na1Li6Cu1Cr8O28 | 13.395 | 19 | −52325.69596 | 3.4095 4.4816 | −1.256 | 0.0051 |
| Our DFT code | r2scan+rvv10 | 500 | Na1Li6Cu1Cr8O28 | 13.386 | 19 | −52325.69376 | 3.4217 4.4966 | −1.324 | 0.0058 |
